# Powder patterns and thermal motion: VCo5F20, polymorph S3

DFT here is VASP in r²SCAN+rVV10.

The nominal charges in VCo5F20 are V +5, Co +3 and F -1.

Conventional cell of polymorph S3 at 300 K, from DFT's static cell and the learned potential's expansion by zero-point and thermal motion together
| Space group | a (Å) | b | c | α (°) | β | γ |
| --- | --- | --- | --- | --- | --- | --- |
| P1 | 5.296 | 9.652 | 13.921 | 79.8 | 90.1 | 90.0 |

Its highest X-ray peaks from 2θ = 3.1° to 70°, simulated for a wavelength of 1.5406 Å and lines 0.12° wide, each given by the reflection that adds the most at its top
| h k l | d (Å) | 2θ (°) | Peak's height (highest = 100) |
| --- | --- | --- | --- |
| 0 0 1 | 13.701 | 6.45 | 100 |
| 1 −1 0 | 4.624 | 19.18 | 10 |
| 1 1 −1 | 4.277 | 20.75 | 10 |
| −1 2 1 | 3.539 | 25.15 | 42 |
| 0 0 4 | 3.425 | 25.99 | 18 |
| 1 2 −2 | 2.989 | 29.87 | 11 |

Mean square displacements in S3 at 300 K, in the learned potential (Å²)
| F | V | Co |
| --- | --- | --- |
| 0.0193 | 0.0184 | 0.0093 |

Limits and warnings
Texture, absorption, anomalous scattering and diffuse scattering are left out.
The peaks' angles have no error bar, since the learned potential's relaxed structure is too far from DFT's for their lines to be compared.
The neutron pattern is the nuclei's alone, with no magnetic lines.
For these phonons DFT's structure of S3 was relaxed afresh in the learned potential, which changed it by 0.5% in volume and up to 0.57 Å in an atom's place. Only the thermal motion and expansion come from the result, which can differ from the search's structure too.
With the force constants interpolated between the supercell's own wave vectors, S3 has imaginary modes down to 0.12i THz, which are left out of any sum that meets them. At q = (0, 0, 1/2) in the conventional cell's reciprocal axes, interpolation gives 0.12i THz, and a supercell that holds that wave vector gives 0.30 THz. So that mode is an artefact of the interpolation.
In S3 45% of the rms force at 600 K isn't harmonic, so its values at that temperature and above are rough.
No separate long-range electric term is added to the phonons, so the splitting of longitudinal from transverse optical modes is missing at Γ and rough near it.
Fluorescence from Co would raise the background at this wavelength (copper Kα₁).


Relaxed in the learned potential, S3 has the same structure as S1, with no atom over 0.01 Å from its counterpart. So the thermal
  motion and expansion here are that one structure's, and can't tell those polymorphs apart.